# A search for hops corrected by DFT for S3: Rb3Er2Cl3O12

Its self-consistent runs
| Program | Functional | Cutoff (eV) | Cell | Å³/atom | k-points | Energy (eV) | Pressure (GPa) | Largest force (eV/Å) |
| --- | --- | --- | --- | --- | --- | --- | --- | --- |
